# Searches of neighbouring compositions: Y2Ti3Pb3H30

DFT here is VASP in r²SCAN+rVV10. “The potential” is a learned interatomic potential.

TiH4, as DFT relaxed it:
P1; a 3.016, b 3.019, c 20.661, α 90.0, β 94.1, γ 119.5
Ti 0.879 0.064 0.290
Ti 0.295 0.771 0.419
Ti 0.709 0.480 0.548
Ti 0.120 0.195 0.677
H 0.234 0.740 0.323
H 0.802 0.051 0.126
H 0.083 0.312 0.772
H 0.474 0.871 0.708
H 0.650 0.448 0.453
H 0.765 0.517 0.641
H 0.518 0.385 0.248
H 0.064 0.158 0.582
H 0.249 0.170 0.001
H 0.253 0.182 0.775
H 0.353 0.804 0.513
H 0.377 0.390 0.024
H 0.883 0.669 0.876
H 0.937 0.094 0.383
H 0.909 0.509 0.902
H 0.638 0.846 0.148
Ti has 7 to 9 H at 1.86–2.04 Å; H–H contacts of 0.74–0.78 Å; Ti–Ti contacts of 3.02 Å.

The relaxation of TiH4 on the coarser k-mesh, printed by the script:
step   energy/eV  volume/Å³  force/(eV/Å)  pressure/GPa  cycles
   1  -119.74642    170.537        0.1805        -0.325      17
   2  -119.75315    167.144        0.1667         0.267      13
   3  -119.76273    165.644        0.0772        -0.056      12
   4  -119.76559     163.94        0.0558         0.079      12
   5  -119.76572    163.649        0.0563        -0.021      12
   6  -119.76739    162.979         0.062         -0.06      12
   7  -119.76529    162.712        0.4363        -0.242      12
   8   -119.7682     163.57        0.0501        -0.147      12
   9  -119.76856    163.183        0.0146        -0.155      12

VASP's OSZICAR for TiH4, on the final 13×13×2 k-mesh:
       N       E                     dE             d eps       ncg     rms          rms(c)
DAV:   1    -0.132810375123E+03   -0.13281E+03   -0.31335E+01 33416   0.518E+01    0.172E+01
DAV:   2    -0.313864964740E+03   -0.18105E+03   -0.31634E+02 34736   0.153E+02    0.647E+01
DAV:   3    -0.123742250445E+03    0.19012E+03   -0.41738E+01 34882   0.114E+02    0.132E+01
DAV:   4    -0.121149462845E+03    0.25928E+01   -0.21836E+01 33736   0.281E+01    0.852E+00
DAV:   5    -0.120327447522E+03    0.82202E+00   -0.46607E+00 35144   0.137E+01    0.487E+00
DAV:   6    -0.120175741066E+03    0.15171E+00   -0.95797E-01 36304   0.716E+00    0.366E+00
DAV:   7    -0.120044378116E+03    0.13136E+00   -0.46476E-01 36264   0.573E+00    0.290E+00
DAV:   8    -0.119889707565E+03    0.15467E+00   -0.18740E-01 35216   0.408E+00    0.155E+00
DAV:   9    -0.119866366244E+03    0.23341E-01   -0.58107E-02 36616   0.193E+00    0.122E+00
DAV:  10    -0.119826925992E+03    0.39440E-01   -0.26246E-02 36416   0.163E+00    0.731E-01
DAV:  11    -0.119804760253E+03    0.22166E-01   -0.17302E-02 34344   0.126E+00    0.414E-01
DAV:  12    -0.119794582067E+03    0.10178E-01   -0.11278E-02 34728   0.113E+00    0.193E-01
DAV:  13    -0.119790239568E+03    0.43425E-02   -0.28494E-03 34463   0.493E-01    0.145E-01
DAV:  14    -0.119787021342E+03    0.32182E-02   -0.26457E-03 35832   0.501E-01    0.588E-02
DAV:  15    -0.119787005463E+03    0.15879E-04   -0.26577E-03 34735   0.279E-01    0.257E-02
DAV:  16    -0.119787017886E+03   -0.12423E-04   -0.35280E-04 29952   0.110E-01    0.168E-02
DAV:  17    -0.119787021681E+03   -0.37950E-05   -0.38710E-05 22920   0.510E-02
   1 F= -.11978702E+03 E0= -.11977676E+03  d E =-.205148E-01

Y2Ti3H15, as DFT relaxed it:
C2/m; a 11.052, b 4.660, c 6.248, α 90.0, β 90.5, γ 90.0
Y 4i 0.705 0.500 0.236
Ti 4i 0.911 0.000 0.247
Ti 2d 0.000 0.500 0.500
H 8j 0.968 0.261 0.738
H 4i 0.745 0.000 0.275
H 8j 0.857 0.731 0.436
H 2a 0.000 0.000 0.000
H 8j 0.844 0.750 0.061
Y has 12 H at 2.22–2.51 Å; Ti has 8 H at 1.79–1.95 Å; Ti–Ti contacts of 2.98 Å.

The relaxation of Y2Ti3H15 on the coarser k-mesh, printed by the script:
step   energy/eV  volume/Å³  force/(eV/Å)  pressure/GPa  cycles
   1  -146.02727    157.755        0.0961         1.394      27
   2  -146.05275    160.997        0.0253        -0.071      12
   3  -146.05312    161.002        0.0239        -0.025      11
   4  -146.05335    160.915        0.0049         0.009      11

VASP's OSZICAR for Y2Ti3H15, on the final 6×4×4 k-mesh:
       N       E                     dE             d eps       ncg     rms          rms(c)
DAV:   1     0.103203722988E+04    0.10320E+04   -0.34284E+04 13152   0.136E+03
DAV:   2    -0.202720666158E+01   -0.10341E+04   -0.95766E+03 18688   0.767E+02
DAV:   3    -0.170161474467E+03   -0.16813E+03   -0.16159E+03 20816   0.313E+02
DAV:   4    -0.187544211199E+03   -0.17383E+02   -0.17118E+02 22800   0.122E+02
DAV:   5    -0.189245346323E+03   -0.17011E+01   -0.16756E+01 22992   0.297E+01
DAV:   6    -0.189459418998E+03   -0.21407E+00   -0.21264E+00 23456   0.104E+01    0.488E+01
DAV:   7    -0.151252432947E+03    0.38207E+02   -0.13094E+01 18992   0.433E+01    0.347E+01
DAV:   8    -0.146993525489E+03    0.42589E+01   -0.29131E+01 22272   0.480E+01    0.196E+01
DAV:   9    -0.146554795563E+03    0.43873E+00   -0.21913E+00 20936   0.175E+01    0.187E+01
DAV:  10    -0.146347843806E+03    0.20695E+00   -0.21545E+00 20104   0.106E+01    0.707E+00
DAV:  11    -0.146226532261E+03    0.12131E+00   -0.57586E-01 22808   0.709E+00    0.638E+00
DAV:  12    -0.146099000573E+03    0.12753E+00   -0.24913E-01 22104   0.519E+00    0.260E+00
DAV:  13    -0.146075548546E+03    0.23452E-01   -0.65470E-02 21528   0.174E+00    0.128E+00
DAV:  14    -0.146074441031E+03    0.11075E-02   -0.15562E-02 21448   0.115E+00    0.504E-01
DAV:  15    -0.146075126283E+03   -0.68525E-03   -0.32939E-03 21384   0.396E-01    0.316E-01
DAV:  16    -0.146075994754E+03   -0.86847E-03   -0.63232E-03 20080   0.439E-01    0.887E-02
DAV:  17    -0.146076199264E+03   -0.20451E-03   -0.86338E-04 22248   0.201E-01    0.832E-02
DAV:  18    -0.146076227780E+03   -0.28516E-04   -0.98694E-05 20216   0.817E-02    0.374E-02
DAV:  19    -0.146076237572E+03   -0.97925E-05   -0.36236E-05 18080   0.848E-02    0.210E-02
DAV:  20    -0.146076242852E+03   -0.52795E-05   -0.15894E-05 14152   0.342E-02
   1 F= -.14607624E+03 E0= -.14607615E+03  d E =-.176093E-03  mag=     0.9954

TiH2, as DFT relaxed it:
I4/mmm; a 3.187, b 3.187, c 4.167, α 90.0, β 90.0, γ 90.0
Ti 2a 0.000 0.000 0.000
H 4d 0.500 0.000 0.250
Ti has 8 H at 1.90 Å.

The relaxation of TiH2 on the coarser k-mesh, printed by the script:
step  energy/eV  volume/Å³  force/(eV/Å)  pressure/GPa  cycles
   1  -23.42497      21.57             0        -2.792       7
   2  -23.42082     20.906             0         1.291       8
   3  -23.42722     21.002             0         1.273       8
   4  -23.42872     21.159             0        -0.026       8

VASP's OSZICAR for TiH2, on the final 13×13×15 k-mesh:
       N       E                     dE             d eps       ncg     rms          rms(c)
DAV:   1    -0.234324382604E+02   -0.23432E+02   -0.23326E-01 41348   0.600E+00    0.445E-01
DAV:   2    -0.234315134297E+02    0.92483E-03   -0.40146E-03 43944   0.145E+00    0.192E-01
DAV:   3    -0.234318107659E+02   -0.29734E-03   -0.46030E-04 42288   0.194E-01    0.101E-01
DAV:   4    -0.234320189785E+02   -0.20821E-03   -0.21056E-04 42688   0.139E-01    0.143E-02
DAV:   5    -0.234320236631E+02   -0.46846E-05   -0.79517E-06 43096   0.446E-02    0.567E-03
DAV:   6    -0.234320244736E+02   -0.81057E-06   -0.42416E-07 24936   0.128E-02
   1 F= -.23432024E+02 E0= -.23429687E+02  d E =-.467545E-02

H, as DFT relaxed it:
I4/mmm; a 3.259, b 3.259, c 4.377, α 90.0, β 90.0, γ 90.0
H 4e 0.000 0.000 0.915
H–H contacts of 0.74 Å.

The relaxation of H on the coarser k-mesh, printed by the script:
step  energy/eV  volume/Å³  force/(eV/Å)  pressure/GPa  cycles
   1   -6.82099     34.557         0.032         -0.14       6
   2   -6.82119      33.87        0.0397        -0.134       6
   3   -6.82227     30.466        0.0217        -0.165       7
   4   -6.82317     26.447        0.0474        -0.107       7
   5   -6.82291     23.083        0.0153        -0.062       7
   6   -6.82331     23.448         0.062         -0.21       7
   7    -6.8239     23.704        0.0618        -0.221       7
   8   -6.82457     23.998        0.0832        -0.002       7
   9   -6.82453     23.014        0.0887         0.046       7
  10   -6.82455     22.412        0.0557         0.019       7
  11   -6.82479     22.331        0.0731          0.05       7
  12    -6.8253       22.6         0.022        -0.061       7
  13   -6.82558     22.986        0.0353        -0.061       7
  14   -6.82573     23.313        0.0418        -0.207       7
  15   -6.82569     23.245        0.0017        -0.133       7

VASP's OSZICAR for H, on the final 13×13×14 k-mesh:
       N       E                     dE             d eps       ncg     rms          rms(c)
DAV:   1    -0.682544069480E+01   -0.68254E+01   -0.38290E-02 18104   0.843E-01    0.783E-02
DAV:   2    -0.682555793001E+01   -0.11724E-03   -0.34607E-04 23494   0.702E-02    0.542E-02
DAV:   3    -0.682563457617E+01   -0.76646E-04   -0.16135E-04 18746   0.566E-02    0.111E-02
DAV:   4    -0.682563141977E+01    0.31564E-05   -0.13523E-05 18722   0.160E-02    0.620E-03
DAV:   5    -0.682563336910E+01   -0.19493E-05   -0.34270E-06 20312   0.896E-03    0.998E-04
DAV:   6    -0.682563335260E+01    0.16502E-07   -0.69271E-08 20978   0.119E-03
   1 F= -.68256334E+01 E0= -.68256334E+01  d E =-.284633E-10

The lowest states of the two searches for Y2Ti3H18Pb3, in the potential:
group  atoms  Å³/atom  meV/atom
P1        52    12.93       0.0
P1        52    12.46       0.0
P1        52    12.55       0.8
P1        52    12.50       1.9
P1        52    12.67       2.3
P1        52    12.36       2.5
P1        52    10.39      16.4
P1        52    10.43      17.1
P1        52    10.76      19.1
P1        52    10.46      19.2
P1        52    10.43      20.0
P1        52    10.48      20.3

The lowest of them:
P1; a 3.347, b 5.722, c 36.781, α 93.5, β 90.2, γ 107.0
Y 0.390 0.370 0.192
Y 0.133 0.851 0.237
Y 0.889 0.366 0.281
Y 0.987 0.471 0.776
Ti 0.650 0.893 0.154
Ti 0.803 0.120 0.628
Ti 0.401 0.305 0.695
Ti 0.108 0.724 0.663
Ti 0.929 0.455 0.114
Ti 0.694 0.886 0.734
H 0.934 0.455 0.223
H 0.863 0.228 0.722
H 0.173 0.956 0.432
H 0.523 0.537 0.420
H 0.671 0.003 0.367
H 0.361 0.231 0.869
H 0.951 0.377 0.953
H 0.201 0.728 0.835
H 0.322 0.231 0.245
H 0.626 0.745 0.778
H 0.171 0.838 0.755
H 0.504 0.509 0.737
H 0.447 0.391 0.809
H 0.703 0.989 0.265
H 0.085 0.747 0.291
H 0.505 0.595 0.251
H 0.575 0.656 0.687
H 0.829 0.250 0.156
H 0.343 0.428 0.415
H 0.796 0.963 0.353
H 0.163 0.968 0.452
H 0.908 0.355 0.933
H 0.088 0.806 0.826
H 0.330 0.182 0.888
H 0.843 0.491 0.353
H 0.686 0.811 0.899
H 0.225 0.953 0.706
H 0.931 0.369 0.668
H 0.276 0.062 0.651
H 0.194 0.979 0.177
H 0.478 0.550 0.138
H 0.588 0.765 0.199
H 0.068 0.560 0.351
H 0.552 0.713 0.909
H 0.350 0.285 0.312
H 0.795 0.085 0.774
Pb 0.158 0.924 0.007
Pb 0.197 0.992 0.091
Pb 0.433 0.467 0.044
Pb 0.523 0.560 0.602
Pb 0.257 0.039 0.557
Pb 0.509 0.549 0.518
Y has 9 to 11 H at 2.07–2.53 Å; Ti has 3 to 9 H at 1.76–2.10 Å; H–H contacts of 0.74–0.75 Å; Ti–Pb contacts of 2.90 Å.

The lowest states of the two searches for Y2Ti3H15Pb3, in the potential:
group  atoms  Å³/atom  meV/atom
P1        46    10.58       0.0
P1        46    10.73       0.5
P1        46    10.79       1.2
P1        46    10.62       1.3
P1        46    10.77       1.4
P1        46    10.59       1.9
P1        46    10.84       9.9
P1        46    10.82      10.1
P1        46    10.91      11.6
P1        46    10.89      12.9
P1        46    10.84      14.4
P1        23    10.86      15.0

The lowest of them:
P1; a 5.453, b 6.509, c 14.706, α 82.1, β 80.9, γ 71.5
Y 0.196 0.160 0.189
Y 0.212 0.006 0.618
Y 0.386 0.413 0.687
Y 0.819 0.650 0.539
Ti 0.681 0.000 0.312
Ti 0.242 0.844 0.402
Ti 0.753 0.179 0.498
Ti 0.168 0.648 0.223
Ti 0.709 0.506 0.306
Ti 0.237 0.330 0.402
H 0.852 0.921 0.422
H 0.024 0.271 0.518
H 0.418 0.908 0.287
H 0.767 0.149 0.624
H 0.802 0.237 0.255
H 0.082 0.706 0.643
H 0.014 0.927 0.518
H 0.047 0.138 0.391
H 0.311 0.447 0.136
H 0.611 0.068 0.193
H 0.620 0.969 0.560
H 0.423 0.034 0.418
H 0.390 0.261 0.525
H 0.599 0.279 0.386
H 0.053 0.909 0.285
H 0.071 0.415 0.298
H 0.054 0.365 0.645
H 0.417 0.247 0.288
H 0.528 0.697 0.659
H 0.805 0.753 0.253
H 0.380 0.088 0.724
H 0.859 0.439 0.422
H 0.193 0.580 0.463
H 0.276 0.848 0.140
H 0.526 0.577 0.207
H 0.604 0.434 0.550
H 0.327 0.586 0.335
H 0.396 0.778 0.513
H 0.608 0.735 0.388
H 0.925 0.514 0.189
Pb 0.726 0.848 0.802
Pb 0.857 0.935 0.054
Pb 0.267 0.654 0.892
Pb 0.846 0.282 0.834
Pb 0.695 0.483 0.036
Pb 0.328 0.148 0.955
Y has 6 to 11 H at 2.05–2.41 Å; Ti has 8 to 10 H at 1.82–2.13 Å; Pb has 0 to 3 H at 2.36–2.82 Å; Ti–Ti contacts of 2.94–2.97 Å.
The Pb atoms gather in layers of their own. Such a cell may have separated into a metal and a compound, so its energy needn't be one phase's.

The lowest states of the two searches for Y2Ti3H18Pb, in the potential:
group  atoms  Å³/atom  meV/atom
Pc        48     8.71       0.0
P1        48     8.57       1.3
P1        48     8.58       1.6
P1        48     8.53       2.2
P1        48     8.54       2.2
Pm        48     8.58       2.3
P1        48     8.63       2.3
P1        48     8.73       3.2
P1        48     8.70       5.3
P1        48     8.75       5.3
P1        48     8.72       5.7
P1        48     8.58       5.9

The lowest of them:
P1; a 5.821, b 6.358, c 11.308, α 92.4, β 90.0, γ 90.0
Y 0.000 0.258 0.149
Y 0.993 0.752 0.317
Y 0.968 0.758 0.649
Y 0.975 0.252 0.818
Ti 0.487 0.277 0.993
Ti 0.480 0.777 0.493
Ti 0.487 0.495 0.238
Ti 0.488 0.966 0.244
Ti 0.480 0.995 0.738
Ti 0.480 0.466 0.744
H 0.204 0.753 0.009
H 0.749 0.316 0.455
H 0.763 0.253 0.509
H 0.219 0.814 0.955
H 0.185 0.457 0.283
H 0.802 0.021 0.237
H 0.782 0.957 0.783
H 0.165 0.521 0.737
H 0.490 0.032 0.900
H 0.572 0.566 0.595
H 0.477 0.532 0.400
H 0.396 0.065 0.094
H 0.645 0.233 0.694
H 0.509 0.739 0.804
H 0.323 0.733 0.194
H 0.791 0.445 0.287
H 0.318 0.231 0.756
H 0.994 0.104 0.637
H 0.649 0.731 0.257
H 0.458 0.239 0.304
H 0.795 0.194 0.988
H 0.173 0.694 0.488
H 0.649 0.938 0.601
H 0.336 0.465 0.896
H 0.318 0.437 0.101
H 0.631 0.966 0.396
H 0.793 0.520 0.746
H 0.177 0.945 0.787
H 0.174 0.019 0.245
H 0.974 0.604 0.137
H 0.175 0.208 0.979
H 0.793 0.709 0.479
H 0.640 0.325 0.132
H 0.325 0.880 0.368
H 0.327 0.826 0.632
H 0.642 0.379 0.868
Pb 0.716 0.718 0.026
Pb 0.251 0.218 0.526
Y has 9 or 10 H at 2.12–2.38 Å; Ti has 8 H at 1.77–1.91 Å; Pb has 1 H at 2.10 Å; H–H contacts of 0.74 Å; Ti–Ti contacts of 2.99 Å.

The lowest states of the two searches for Y2Ti3H15, in the potential:
group  atoms  Å³/atom  meV/atom
C2/m      20     7.89       0.0
P-1       40     7.46       7.2
P1        40     7.38       7.6
P1        40     7.38       7.6
P1        40     7.39       9.3
P1        40     7.42      10.2
P1        40     7.40      10.5
P1        40     7.40      10.5
P1        40     7.90      12.3
P1        40     7.32      12.3
C2/m      40     7.45      12.5
P1        40     7.39      12.8

The lowest of them:
C2/m; a 11.005, b 4.607, c 6.223, α 90.0, β 90.4, γ 90.0
Y 4i 0.704 0.500 0.236
Ti 4i 0.910 0.000 0.246
Ti 2d 0.000 0.500 0.500
H 8j 0.968 0.266 0.742
H 4i 0.743 0.000 0.272
H 8j 0.857 0.730 0.439
H 2a 0.000 0.000 0.000
H 8j 0.845 0.746 0.060
Y has 12 H at 2.21–2.47 Å; Ti has 8 H at 1.79–1.94 Å; Ti–Ti contacts of 2.96 Å.

The lowest states of the two searches for TiH4, in the potential:
group  atoms  Å³/atom  meV/atom
P1        20     8.53       0.0
P1        20     8.56       9.7
P1        20     9.14       9.8
P1        20     9.07      13.5
P1        20     9.09      14.4
P1        40     9.14      18.7
P1        20     9.47      58.2
P1        20     8.59      60.3
P1        20     9.22      60.5
P1        10     8.35      61.4
P21/c     20     7.17      62.5
P1        20     8.01      63.7

The lowest of them:
P1; a 3.026, b 3.032, c 21.448, α 90.2, β 93.6, γ 119.7
Ti 0.892 0.074 0.302
Ti 0.300 0.780 0.425
Ti 0.708 0.487 0.548
Ti 0.114 0.195 0.671
H 0.245 0.749 0.333
H 0.790 0.021 0.121
H 0.076 0.297 0.766
H 0.466 0.871 0.702
H 0.654 0.456 0.458
H 0.761 0.518 0.638
H 0.534 0.394 0.261
H 0.061 0.163 0.581
H 0.246 0.162 0.997
H 0.254 0.182 0.767
H 0.355 0.810 0.515
H 0.370 0.382 0.020
H 0.886 0.677 0.872
H 0.946 0.104 0.391
H 0.893 0.500 0.895
H 0.643 0.832 0.144
Ti has 7 to 9 H at 1.87–2.07 Å; H–H contacts of 0.74–0.77 Å; Ti–Ti contacts of 3.03 Å.
